# Carrier masses: Ba4SnW3O14, polymorph S3

The nominal charges in Ba4SnW3O14 are Ba +2, Sn +2, W +6 and O -2.

Band edges (VASP, r²SCAN without spin–orbit coupling; interpolated by BoltzTraP2)
| State | Share that it stands for at 300 K | k-points | Valence top (eV) | Conduction bottom (eV) | Gap (eV) | Fit's miss at held-out points (meV) |
| --- | --- | --- | --- | --- | --- | --- |
| S3 | 1.00 | 113 | 4.555 | 7.559 | 3.004 | 0.7 |

Effective masses at 300 K and a net doping of 10¹⁷ per cm³, in mₑ (BoltzTraP2; the conductivity mass is the harmonic mean of three perpendicular axes; k and [u v w], a lattice direction within 8°, refer to the cell that was run, which may be oblique and unlike the conventional one, and directions in round brackets are Cartesian in its frame; ± is the largest change with a tenth of the k-points left out)
| State | Carriers | Edge's character in the run that relaxed the cell | Edge at k | Valleys there, with spin | Band's width (eV) | Conductivity mass | Lightest | Heaviest | Density-of-states mass |
| --- | --- | --- | --- | --- | --- | --- | --- | --- | --- |
| S3 | holes | O p 60%, Sn s 16%, Sn p 12% | (0, 0, 0) | 2 | 0.09 | 5.9 ± 0.5 | 2.7 along [1 1 2] | over 30 along [1 1 0] | 8.8 |
| S3 | electrons | W d 70%, O p 19% | (0, 0, 0) | 2 | 0.28 | 1.51 ± 0.01 | 0.69 along [1 −1 0] | 5.2 along [1 1 0] | 1.9 |

The undoped crystal, with the gap for atoms at rest widened by 1.47 eV, as the dielectric-dependent hybrid of r²SCAN widens it
| State | T (K) | Gap (eV) | N_c (per cm³) | N_v (per cm³) | Carriers of each kind (per cm³) |
| --- | --- | --- | --- | --- | --- |
| S3 | 300 | 4.47 | 6.4×10¹⁹ | 6.5×10²⁰ | 5.3×10⁻¹⁸ |
| S3 | 600 | 4.47 | 2.4×10²⁰ | 1.4×10²¹ | 94 |
| S3 | 900 | 4.47 | 5.7×10²⁰ | 2.0×10²¹ | 3.2×10⁸ |

The doped crystal at 300 K with one time between collisions (none for a conductivity mass over 3, and no Hall factor across an axis with such a mass)
| State | Carriers | Hall factor at 10¹⁷, for a field along the lightest, middle and heaviest axes |
| --- | --- | --- |
| S3 | electrons | none, none, 1.04 |

No mobility from the Boltzmann equation
For holes: The holes' conductivity mass is over 3 electron masses, so they would go only about an atomic spacing between collisions, and band transport doesn't describe them.
For electrons: It would need the static permittivity and the elastic constants of this cell from DFT.

Wall time and hardware
VASP, r²SCAN, the density and the bands at 113 k-points, with their fit; 44 atoms; 10009 s on 16 CPUs (Intel Xeon @ 2.80GHz)
BoltzTraP2, four fits of the bands with their transport sums; 44 atoms; 21 s on 4 CPUs (AMD EPYC)
BoltzTraP2, one fit with the sums for the Hall factor; 44 atoms; 9 s on 16 CPUs (AMD EPYC)
